# More states and competing phases in DFT: Cs7K6Rb7Tl7N9

DFT here is VASP in r²SCAN+rVV10.

K2TlN, as DFT relaxed it:
P-1; a 6.573, b 8.311, c 10.610, α 71.7, β 72.5, γ 78.1
K 2i 0.818 0.879 0.201
K 2i 0.728 0.420 0.108
K 2i 0.708 0.183 0.515
K 2i 0.798 0.530 0.660
Tl 2i 0.610 0.169 0.921
Tl 2i 0.768 0.846 0.823
N 2i 0.288 0.443 0.586
N 2i 0.399 0.459 0.649
K has 1 to 4 N at 2.77–3.19 Å; N–N contacts of 1.17 Å.

The relaxation of K2TlN on the coarser k-mesh, printed by the script:
step   energy/eV  volume/Å³  force/(eV/Å)  pressure/GPa  cycles
   1  -313.38283    536.535        0.8974        -0.098      11
   2  -313.38643    525.871        0.9051         0.129      12
   3  -313.47868    520.952        0.5294          0.22      11
   4  -313.55103    516.695        0.2643         0.261      11
   5  -313.60373    516.119        0.4409         0.288      12
   6  -313.63583    520.071        0.2921         0.018      12
   7  -313.63876    525.063        0.0917        -0.133      11
   8  -313.64887    522.554        0.1629        -0.022      11
   9  -313.64969    518.799        0.1828         0.012      11
  10  -313.65179    520.857        0.2021         0.032      11
  11  -313.65044    521.764        0.0468        -0.034      11
  12  -313.65324    520.784        0.0107         0.001      11

VASP's OSZICAR for K2TlN, on the final 6×4×4 k-mesh:
       N       E                     dE             d eps       ncg     rms          rms(c)
DAV:   1    -0.313980764796E+03   -0.31398E+03   -0.58822E+00 13616   0.151E+01    0.487E+00
DAV:   2    -0.314043519777E+03   -0.62755E-01   -0.92161E+00 17768   0.720E+00    0.481E+00
DAV:   3    -0.313637659398E+03    0.40586E+00   -0.38047E+00 17432   0.460E+00    0.137E+00
DAV:   4    -0.313647838795E+03   -0.10179E-01   -0.17548E-01 15992   0.164E+00    0.722E-01
DAV:   5    -0.313650401505E+03   -0.25627E-02   -0.10960E-02 16088   0.515E-01    0.368E-01
DAV:   6    -0.313650513498E+03   -0.11199E-03   -0.20175E-03 16384   0.303E-01    0.145E-01
DAV:   7    -0.313650561648E+03   -0.48150E-04   -0.13725E-04 14872   0.104E-01    0.589E-02
DAV:   8    -0.313650568789E+03   -0.71410E-05   -0.73774E-05 11832   0.482E-02    0.968E-03
DAV:   9    -0.313650571103E+03   -0.23147E-05   -0.97835E-06  9040   0.230E-02
   1 F= -.31365057E+03 E0= -.31362169E+03  d E =-.577629E-01

Cs2TlN, as DFT relaxed it:
P1; a 9.327, b 9.433, c 13.204, α 69.4, β 80.8, γ 89.1
Cs 0.688 0.240 0.848
Cs 0.060 0.708 0.405
Cs 0.463 0.715 0.803
Cs 0.137 0.389 0.147
Cs 0.663 0.404 0.119
Cs 0.325 0.048 0.407
Cs 0.378 0.907 0.121
Cs 0.882 0.889 0.134
Cs 0.758 0.028 0.457
Cs 0.232 0.229 0.852
Cs 0.038 0.284 0.569
Cs 0.979 0.673 0.774
Tl 0.701 0.571 0.590
Tl 0.566 0.724 0.381
Tl 0.339 0.582 0.589
Tl 0.393 0.475 0.351
Tl 0.518 0.315 0.564
Tl 0.765 0.467 0.367
N 0.942 0.347 0.952
N 0.413 0.250 0.028
N 0.028 0.057 0.282
N 0.425 0.381 0.976
N 0.126 0.031 0.224
N 0.944 0.237 0.028
Cs has 1 to 6 N at 2.96–4.98 Å; N–N contacts of 1.17 Å.

The relaxation of Cs2TlN on the coarser k-mesh, printed by the script:
step   energy/eV  volume/Å³  force/(eV/Å)  pressure/GPa  cycles
   1  -687.83066   1075.964        1.0194         0.023      18
   2  -687.82525   1097.622        1.0062        -0.125      16
   3  -687.79538   1084.906        2.6002        -0.231      14
   4   -687.8614   1095.085        1.6105        -0.187      17
   5  -687.91492   1092.829        0.6993        -0.005      15
   6  -687.90005   1082.542        1.8996        -0.099      14
   7   -687.9523   1084.732        0.8437        -0.126      17
   8  -687.97916   1082.461        0.5346        -0.029      16
   9  -687.93556   1080.975        3.1015        -0.241      14
  10  -687.99294   1083.323        0.4781        -0.012      15
  11  -688.00633   1084.151        0.7301        -0.071      14
  12  -688.00716   1083.739         1.477        -0.185      15
  13  -688.01937   1082.788        0.8297        -0.053      14
  14  -688.02529   1079.588        1.0208        -0.001      13
  15  -688.05911    1078.83        0.7118        -0.023      17
  16  -688.08823    1077.29         1.486        -0.107      17
  17  -688.11978   1076.958        1.6128        -0.138      15
  18  -688.15856   1075.134        1.4405        -0.161      13
  19  -688.20115   1072.914        0.4621        -0.059      15
  20  -688.20142   1069.084        1.6593        -0.226      14
  21  -688.19672   1068.879        0.8619         0.024      16
  22   -688.2071   1072.914        0.4573        -0.058      15
  23  -688.20354   1051.596         0.456         0.091      15
  24  -688.17957   1080.836        2.0004        -0.285      15
  25  -688.16738    1061.49        1.4827        -0.116      15
  26  -688.24467   1068.883        0.6784          0.05      15
  27  -688.23389   1066.123        1.0912         -0.02      12
  28  -688.24025   1070.981        0.7577        -0.057      14
  29  -688.26062   1071.861        0.3664        -0.049      13
  30  -688.25637   1070.333        0.4908        -0.052      13
  31  -688.26859   1069.697        0.1108         0.017      12
  32  -688.27011   1071.494        0.2933         -0.04      14
  33  -688.27096   1070.571        0.1403        -0.027      15
  34  -688.27151    1069.36        0.2067        -0.028      14
  35  -688.27266   1067.517        0.1751        -0.017      13
  36  -688.27125   1066.436         0.775        -0.054      13
  37  -688.27448    1068.44        0.1829         0.002      14
  38  -688.27192   1068.028        0.7904        -0.056      13
  39  -688.27575   1068.242        0.0569         0.006      13
  40   -688.2738   1070.801        0.5975        -0.067      13
  41  -688.27624   1069.305        0.0525        -0.015      13
  42  -688.27458   1068.704        0.5265        -0.045      13
  43  -688.27645   1069.218        0.1022        -0.016      13
  44  -688.27607   1070.119        0.2942        -0.033      13
  45  -688.27658   1069.828        0.1273        -0.017      15
  46  -688.27666   1070.246        0.0774        -0.006      15
  47  -688.27557   1076.181        0.1628        -0.033      14
  48  -688.27648   1072.461        0.0064        -0.023      14

VASP's OSZICAR for Cs2TlN, on the final 4×4×3 k-mesh:
       N       E                     dE             d eps       ncg     rms          rms(c)
DAV:   1    -0.706639352930E+03   -0.70664E+03   -0.10257E+02 12540   0.209E+01    0.302E+01
DAV:   2    -0.700350105877E+03    0.62892E+01   -0.51179E+02 13770   0.633E+01    0.154E+01
DAV:   3    -0.691549638934E+03    0.88005E+01   -0.14841E+01 11550   0.138E+01    0.104E+01
DAV:   4    -0.688693033735E+03    0.28566E+01   -0.23865E+01 13635   0.943E+00    0.738E+00
DAV:   5    -0.688697683015E+03   -0.46493E-02   -0.25763E+00 10185   0.373E+00    0.677E+00
DAV:   6    -0.688885334147E+03   -0.18765E+00   -0.45924E+00 13140   0.313E+00    0.689E+00
DAV:   7    -0.688496191000E+03    0.38914E+00   -0.16931E+00 12450   0.263E+00    0.419E+00
DAV:   8    -0.688771317315E+03   -0.27513E+00   -0.11636E+00 12345   0.274E+00    0.439E+00
DAV:   9    -0.688350254430E+03    0.42106E+00   -0.14305E+00 12840   0.272E+00    0.197E+00
DAV:  10    -0.688324726072E+03    0.25528E-01   -0.27627E-01 11565   0.121E+00    0.128E+00
DAV:  11    -0.688335490808E+03   -0.10765E-01   -0.70168E-02 11220   0.733E-01    0.126E+00
DAV:  12    -0.688322117760E+03    0.13373E-01   -0.48107E-02 12075   0.575E-01    0.676E-01
DAV:  13    -0.688320488454E+03    0.16293E-02   -0.17139E-02 11955   0.413E-01    0.399E-01
DAV:  14    -0.688319867040E+03    0.62141E-03   -0.28471E-02 12225   0.321E-01    0.370E-01
DAV:  15    -0.688318820682E+03    0.10464E-02   -0.96235E-03 11625   0.206E-01    0.147E-01
DAV:  16    -0.688318840230E+03   -0.19548E-04   -0.17695E-03 11325   0.871E-02    0.119E-01
DAV:  17    -0.688318666539E+03    0.17369E-03   -0.10863E-03 12300   0.758E-02    0.963E-02
DAV:  18    -0.688318583139E+03    0.83400E-04   -0.32118E-04 12135   0.457E-02    0.460E-02
DAV:  19    -0.688318574062E+03    0.90771E-05   -0.89043E-05 10440   0.217E-02    0.269E-02
DAV:  20    -0.688318565097E+03    0.89649E-05   -0.38556E-05  7200   0.183E-02    0.117E-02
DAV:  21    -0.688318563254E+03    0.18426E-05   -0.74596E-06  6090   0.114E-02
   1 F= -.68831856E+03 E0= -.68826420E+03  d E =-.108719E+00

KN2, as DFT relaxed it:
I4/mmm; a 4.040, b 4.040, c 6.545, α 90.0, β 90.0, γ 90.0
K 2b 0.500 0.500 0.000
N 4e 0.000 0.000 0.911
K has 10 N at 2.69–2.92 Å; N–N contacts of 1.17 Å.

The relaxation of KN2 on the coarser k-mesh, printed by the script:
step  energy/eV  volume/Å³  force/(eV/Å)  pressure/GPa  cycles
   1  -26.88379     56.258        0.2682        -0.861      27
   2  -26.89097      55.14        0.2933        -0.441      12
   3  -26.89664     52.926        0.0464         0.231      11
   4    -26.897      53.41        0.0012        -0.044      11

VASP's OSZICAR for KN2, on the final 10×10×10 k-mesh:
       N       E                     dE             d eps       ncg     rms          rms(c)
DAV:   1     0.191098337951E+03    0.19110E+03   -0.82645E+03  9792   0.882E+02
DAV:   2    -0.134469679165E+02   -0.20455E+03   -0.18237E+03 10808   0.333E+02
DAV:   3    -0.345151770096E+02   -0.21068E+02   -0.20471E+02 15672   0.107E+02
DAV:   4    -0.352180950024E+02   -0.70292E+00   -0.69775E+00 16072   0.227E+01
DAV:   5    -0.352302061895E+02   -0.12111E-01   -0.12098E-01 13528   0.239E+00
DAV:   6    -0.352308306371E+02   -0.62445E-03   -0.62444E-03 16616   0.536E-01    0.630E+00
DAV:   7    -0.275245892257E+02    0.77062E+01   -0.88282E-01 13776   0.987E+00    0.518E+00
DAV:   8    -0.268858969165E+02    0.63869E+00   -0.21088E+00 16400   0.101E+01    0.336E+00
DAV:   9    -0.269037336265E+02   -0.17837E-01   -0.12322E-01 14008   0.320E+00    0.202E+00
DAV:  10    -0.268971692092E+02    0.65644E-02   -0.19448E-02 14904   0.105E+00    0.622E-01
DAV:  11    -0.268986280004E+02   -0.14588E-02   -0.58833E-03 14696   0.544E-01    0.356E-01
DAV:  12    -0.268996248822E+02   -0.99688E-03   -0.13446E-03 12552   0.392E-01    0.212E-01
DAV:  13    -0.268998802131E+02   -0.25533E-03   -0.24555E-04 13808   0.139E-01    0.714E-02
DAV:  14    -0.268999818453E+02   -0.10163E-03   -0.11673E-04 15112   0.870E-02    0.385E-02
DAV:  15    -0.268999909442E+02   -0.90989E-05   -0.14686E-05 14272   0.273E-02    0.148E-02
DAV:  16    -0.268999986290E+02   -0.76848E-05   -0.20065E-05 13864   0.281E-02    0.101E-02
DAV:  17    -0.268999994170E+02   -0.78810E-06   -0.11923E-06 12696   0.759E-03
   1 F= -.26899999E+02 E0= -.26895428E+02  d E =-.914319E-02  mag=     0.4863

KTl, as DFT relaxed it:
Cmce; a 15.489, b 15.182, c 7.922, α 90.0, β 90.0, γ 90.0
K 8e 0.250 0.722 0.750
K 8d 0.680 0.500 0.000
K 8f 0.000 0.200 0.075
Tl 8f 0.000 0.538 0.777
Tl 16g 0.886 0.607 0.065
K has 14 or 15 neighbours at 3.59–4.79 Å; Tl has 9 or 10 neighbours at 3.07–4.14 Å.

The relaxation of KTl on the coarser k-mesh, printed by the script:
step   energy/eV  volume/Å³  force/(eV/Å)  pressure/GPa  cycles
   1  -732.21166    955.923        0.2417        -0.296       9
   2  -732.27296    936.929         0.251        -0.079      10
   3  -732.53755    922.724        0.1757         0.013      11
   4  -732.69428    914.951        0.0868         0.013      10
   5  -732.76881    909.447        0.0414         0.027      11
   6  -732.80642    906.624        0.0459         0.013      11
   7  -732.81487    906.245        0.0204          0.01      11
   8  -732.81533    907.837        0.0157         -0.01      13
   9  -732.75991    907.837        0.1994         0.008       9
  10  -732.77525    926.108        0.1959        -0.303      21
  11  -732.96303    924.247        0.1766        -0.188      11
  12  -733.11687    925.124        0.1033        -0.152      12
  13  -733.20451    925.128        0.0652        -0.098      12
  14  -733.25262    925.901        0.0492        -0.049      12
  15  -733.26285    927.955        0.0211        -0.013      10
  16  -733.26648    931.416        0.0169        -0.066      11

VASP's OSZICAR for KTl, on the final 3×2×2 k-mesh:
       N       E                     dE             d eps       ncg     rms          rms(c)
DAV:   1    -0.733259123244E+03   -0.73326E+03   -0.55758E+00  2568   0.160E+01    0.593E+00
DAV:   2    -0.733232642876E+03    0.26480E-01   -0.80774E-01  3304   0.575E+00    0.283E+00
DAV:   3    -0.733241656081E+03   -0.90132E-02   -0.85892E-02  3232   0.197E+00    0.104E+00
DAV:   4    -0.733244820473E+03   -0.31644E-02   -0.73776E-03  3432   0.545E-01    0.318E-01
DAV:   5    -0.733244977098E+03   -0.15662E-03   -0.90090E-04  3104   0.210E-01    0.117E-01
DAV:   6    -0.733245016530E+03   -0.39432E-04   -0.16242E-04  2992   0.800E-02    0.216E-02
DAV:   7    -0.733245035871E+03   -0.19341E-04   -0.73763E-06  1592   0.236E-02    0.946E-03
DAV:   8    -0.733245041187E+03   -0.53167E-05   -0.70298E-06  1568   0.191E-02
   1 F= -.73324504E+03 E0= -.73324504E+03  d E =-.908724E-17

K, as DFT relaxed it:
Fm-3m; a 6.697, b 6.697, c 6.697, α 90.0, β 90.0, γ 90.0
K 4a 0.000 0.000 0.000
K has 12 neighbours at 4.74 Å.

The relaxation of K on the coarser k-mesh, printed by the script:
step  energy/eV  volume/Å³  force/(eV/Å)  pressure/GPa  cycles
   1    -8.1457     78.046             0        -0.129       7
   2   -8.14662     76.495             0        -0.063      11
   3   -8.14689     75.098             0         0.006       9

VASP's OSZICAR for K, on the final 9×9×9 k-mesh:
       N       E                     dE             d eps       ncg     rms          rms(c)
DAV:   1    -0.815438447130E+01   -0.81544E+01   -0.25548E-01  2752   0.148E+00    0.125E+00
DAV:   2    -0.815476503387E+01   -0.38056E-03   -0.30357E-03  2928   0.263E-01    0.862E-01
DAV:   3    -0.815590840406E+01   -0.11434E-02   -0.31063E-03  2832   0.216E-01    0.848E-02
DAV:   4    -0.815576478245E+01    0.14362E-03   -0.50115E-04  2816   0.929E-02    0.208E-02
DAV:   5    -0.815576861146E+01   -0.38290E-05   -0.12721E-05  3504   0.165E-02    0.477E-03
DAV:   6    -0.815576985316E+01   -0.12417E-05   -0.18042E-06  2656   0.428E-03    0.857E-03
DAV:   7    -0.815576973556E+01    0.11760E-06   -0.21176E-08  2784   0.590E-04
   1 F= -.81557697E+01 E0= -.81531447E+01  d E =-.525016E-02

Cs, as DFT relaxed it:
Im-3m; a 6.141, b 6.141, c 6.141, α 90.0, β 90.0, γ 90.0
Cs 2a 0.000 0.000 0.000
.

The relaxation of Cs on the coarser k-mesh, printed by the script:
step  energy/eV  volume/Å³  force/(eV/Å)  pressure/GPa  cycles
   1  -26.25519    122.477             0        -0.099      19
   2  -26.25647    120.044             0        -0.065      15
   3  -26.25734      115.8             0         0.004      13

VASP's OSZICAR for Cs, on the final 8×8×8 k-mesh:
       N       E                     dE             d eps       ncg     rms          rms(c)
DAV:   1     0.209683244264E+02    0.20968E+02   -0.32113E+03  3712   0.231E+02
DAV:   2    -0.239071529896E+02   -0.44875E+02   -0.43060E+02  4608   0.536E+01
DAV:   3    -0.281227116766E+02   -0.42156E+01   -0.42062E+01  4848   0.177E+01
DAV:   4    -0.281998220820E+02   -0.77110E-01   -0.77107E-01  4368   0.245E+00
DAV:   5    -0.282012222628E+02   -0.14002E-02   -0.14002E-02  4864   0.387E-01
DAV:   6    -0.282012569095E+02   -0.34647E-04   -0.34647E-04  4352   0.582E-02    0.147E+01
DAV:   7    -0.261887294313E+02    0.20125E+01   -0.29785E-01  3776   0.105E+00    0.106E+01
DAV:   8    -0.262297766863E+02   -0.41047E-01   -0.40643E-02  4224   0.467E-01    0.690E+00
DAV:   9    -0.262203788681E+02    0.93978E-02   -0.70684E-02  4624   0.611E-01    0.105E+00
DAV:  10    -0.262453845178E+02   -0.25006E-01   -0.73858E-03  3936   0.295E-01    0.503E-01
DAV:  11    -0.262476954300E+02   -0.23109E-02   -0.21389E-03  4048   0.151E-01    0.332E-01
DAV:  12    -0.262490386352E+02   -0.13432E-02   -0.25957E-03  3904   0.176E-01    0.371E-01
DAV:  13    -0.262491759780E+02   -0.13734E-03   -0.87116E-05  4304   0.329E-02    0.207E-01
DAV:  14    -0.262493627573E+02   -0.18678E-03   -0.35979E-04  3920   0.569E-02    0.625E-02
DAV:  15    -0.262493871645E+02   -0.24407E-04   -0.65235E-05  4576   0.209E-02    0.698E-02
DAV:  16    -0.262493946914E+02   -0.75269E-05   -0.70938E-06  4112   0.735E-03    0.681E-03
DAV:  17    -0.262494017764E+02   -0.70850E-05   -0.24732E-05  3840   0.104E-02    0.155E-02
DAV:  18    -0.262494030870E+02   -0.13106E-05   -0.47745E-06  4768   0.571E-03    0.101E-02
DAV:  19    -0.262494038846E+02   -0.79759E-06   -0.20321E-06  3840   0.411E-03    0.122E-02
DAV:  20    -0.262494038899E+02   -0.52659E-08   -0.54154E-07  3872   0.144E-03
   1 F= -.26249404E+02 E0= -.26246285E+02  d E =-.623824E-02  mag=     0.1737
